# Excerpts of the DFT runs: Rb3Cu2SeBr3

Calculated with VASP (r²SCAN+rVV10).

The nominal charges in Rb3Cu2SeBr3 are Rb +1, Cu +1, Se -2 and Br -1.

VASP, the last line of OSZICAR for every state that had DFT:
polymorph S1, state S1, 36 atoms: 1 F= -.53665090E+03 E0= -.53665090E+03  d E =-.225940E-29
    E0 / atoms = -536.65090 / 36 = -14.90697 eV
polymorph S3, state S3, 36 atoms: 1 F= -.53659147E+03 E0= -.53659147E+03  d E =-.430972E-23
    E0 / atoms = -536.59147 / 36 = -14.90532 eV
polymorph S9, state S9, 36 atoms: 1 F= -.53640849E+03 E0= -.53640849E+03  d E =-.506230E-12
    E0 / atoms = -536.40849 / 36 = -14.90024 eV
polymorph S7, state S7, 36 atoms: 1 F= -.53635682E+03 E0= -.53635682E+03  d E =-.105294E-18
    E0 / atoms = -536.35682 / 36 = -14.89880 eV
polymorph S5, state S5, 36 atoms: 1 F= -.53634687E+03 E0= -.53634687E+03  d E =-.131618E-12
    E0 / atoms = -536.34687 / 36 = -14.89852 eV
polymorph S4, state S4, 36 atoms: 1 F= -.53634467E+03 E0= -.53634467E+03  d E =-.411551E-26
    E0 / atoms = -536.34467 / 36 = -14.89846 eV
polymorph S8, state S8, 36 atoms: 1 F= -.53633903E+03 E0= -.53633903E+03  d E =-.256075E-26
    E0 / atoms = -536.33903 / 36 = -14.89831 eV
polymorph S15, state S15, 36 atoms: 1 F= -.53630139E+03 E0= -.53630139E+03  d E =-.449589E-21
    E0 / atoms = -536.30139 / 36 = -14.89726 eV
polymorph S6, state S6, 36 atoms: 1 F= -.53628366E+03 E0= -.53628366E+03  d E =-.190581E-15
    E0 / atoms = -536.28366 / 36 = -14.89677 eV
polymorph S19, state S19, 36 atoms: 1 F= -.53626899E+03 E0= -.53626899E+03  d E =-.678634E-11
    E0 / atoms = -536.26899 / 36 = -14.89636 eV
polymorph S22, state S22, 36 atoms: 1 F= -.53615639E+03 E0= -.53615639E+03  d E =-.857041E-17
    E0 / atoms = -536.15639 / 36 = -14.89323 eV
polymorph S141, state S141, 36 atoms: 1 F= -.53609845E+03 E0= -.53609845E+03  d E =-.463408E-14
    E0 / atoms = -536.09845 / 36 = -14.89162 eV
polymorph S127, state S127, 36 atoms: 1 F= -.53590669E+03 E0= -.53590669E+03  d E =-.727744E-14
    E0 / atoms = -535.90669 / 36 = -14.88630 eV
polymorph S374, state S374, 36 atoms: 1 F= -.53523583E+03 E0= -.53523583E+03  d E =-.990273E-24
    E0 / atoms = -535.23583 / 36 = -14.86766 eV
The same for the competing phases that are in no reaction up to 1200 K:
BrRb (a lone molecule), 2 atoms: 1 F= -.30774158E+02 E0= -.30774158E+02  d E =-.113228E-24
    E0 / atoms = -30.77416 / 2 = -15.38708 eV

VASP's OSZICAR for state S1:
       N       E                     dE             d eps       ncg     rms          rms(c)
DAV:   1    -0.536650902865E+03   -0.53665E+03   -0.17888E-04  6224   0.571E-02    0.155E-01
DAV:   2    -0.536650897129E+03    0.57356E-05   -0.14010E-05  3376   0.549E-02    0.153E-01
DAV:   3    -0.536650896331E+03    0.79799E-06   -0.43649E-06  2640   0.196E-02    0.144E-01
DAV:   4    -0.536650900666E+03   -0.43344E-05   -0.24114E-05  3520   0.602E-02    0.565E-02
DAV:   5    -0.536650898257E+03    0.24086E-05   -0.90073E-06  2616   0.366E-02
   1 F= -.53665090E+03 E0= -.53665090E+03  d E =-.225940E-29

VASP's OUTCAR for state S1, positions and forces, with the atoms in the order Cu Cu Cu Cu Cu Cu Cu Cu Se Se Se Se Br Br Br Br Br Br Br Br Br Br Br Br Rb Rb Rb Rb Rb Rb Rb Rb Rb Rb Rb Rb:
 POSITION                                       TOTAL-FORCE (eV/Angst)
 -----------------------------------------------------------------------------------
      1.68372      3.45140     31.29847         0.000485      0.002313      0.023661
      1.71924      0.11848     34.89544        -0.003507      0.005038      0.012900
      1.48258      2.35087     33.55652        -0.003900     -0.015886      0.008692
     -0.63913      0.02879     36.04309         0.000741      0.000558     -0.008156
     -0.67233      3.54000     32.45146         0.001889      0.006747     -0.016111
      1.91634      4.90457     33.28634        -0.002185      0.007133      0.006892
     -0.43655      5.77570     33.78454         0.004730     -0.021624     -0.005540
      3.90222      1.47990     34.05297         0.000576      0.010770     -0.000839
      2.98111      1.54733     31.93638        -0.019357      0.023605     -0.008650
      2.83850      4.96985     35.40286         0.022008      0.020118      0.008071
      0.39133      5.45883     31.60343         0.018131     -0.017070      0.004593
      0.65102      2.03667     35.73730        -0.020180     -0.014741     -0.000616
     -0.16445      6.72413      6.97841        -0.002248     -0.000155      0.000256
     -0.20940      6.73164     11.86368        -0.000424     -0.000312      0.001011
      1.98195      3.28467     28.85736         0.003955     -0.002467     -0.006528
      2.08083      3.30094     24.06024         0.002844     -0.000135     -0.000268
     -0.21808      6.73278     16.75869        -0.000487      0.000128     -0.002903
      4.71742      6.70807      2.17515        -0.003800     -0.002485      0.004027
      2.11320      3.30602      9.37733         0.000847     -0.000221      0.002596
      2.13129      3.30993     14.28381         0.000453      0.000055      0.001026
     -0.11423      6.71700     26.58762        -0.003211     -0.000357     -0.002232
     -0.19817      6.72839     21.66401        -0.001027      0.000132     -0.005156
      2.12201      3.30869     19.17816         0.000814     -0.000015     -0.003501
      2.03394      3.29414      4.45015         0.002089     -0.000057     -0.001023
      2.17325      6.73172     19.20931        -0.000311     -0.000017     -0.002317
      2.19256      6.72919      9.41872        -0.001436     -0.000178     -0.000473
     -0.34507      3.29444     26.49576         0.003490     -0.000579      0.000309
      2.16943      6.73307     14.30962        -0.000523     -0.000061     -0.001424
      2.26568      6.71707      4.54063        -0.003508     -0.000630     -0.002087
      4.33108      3.25318      1.97847         0.004058      0.000289      0.006091
     -0.27829      3.30606     21.62211         0.001767     -0.000113     -0.002068
     -0.25939      3.30920     11.83307         0.000492     -0.000015     -0.000391
      2.21500      6.72400     24.12073        -0.001675     -0.000050     -0.002076
     -0.25669      3.31037     16.73284         0.000590     -0.000059     -0.000401
      2.36513      6.67718     29.05535        -0.003621      0.000450     -0.007466
      4.47678      3.30168      6.91908         0.001441     -0.000111      0.000104
 -----------------------------------------------------------------------------------
    total drift:                                0.007408     -0.015048      0.013730
